# The removal of an element for S1: CeCr2AgO8

Its self-consistent runs, the preliminary ones and those for corrections included. Energies and band edges depend on the cutoff and k-points, and different programs and functionals share no zero
| Program | Functional | Cutoff (eV) | Cell | Å³/atom | k-points | Energy (eV) | Pressure (GPa) | Largest force (eV/Å) |
| --- | --- | --- | --- | --- | --- | --- | --- | --- |
| VASP | r2scan+rvv10 (spin) | 500 | O8 | 12.975 | 12 | −45.84282 |  | 0.6843 |
| VASP | r2scan+rvv10 (spin) | 600 | O8 | 16.455 | 12 | −46.56322 | 0.073 | 0.0369 |
| VASP | r2scan+rvv10 (spin) | 600 | O8 | 16.382 | 9 | −46.56355 | 0.006 | 0.0039 |
| VASP | r2scan+rvv10 | 500 | O8 | 16.382 | 9 | −40.87446 |  | 0.2180 |
| VASP | r2scan+rvv10 (spin) | 500 | O8 | 16.382 | 9 | −46.54379 |  | 0.1064 |
| VASP | r2scan+rvv10 (spin) | 500 | O8 | 16.382 | 9 | −46.54180 |  | 0.0977 |
| VASP | r2scan+rvv10 (spin) | 500 | O16 | 16.382 | 9 | −93.07049 |  | 0.0945 |
| VASP | r2scan+rvv10 (spin) | 500 | O16 | 16.382 | 10 | −93.08611 |  | 0.0902 |
| VASP | r2scan+rvv10 (spin) | 600 | O8 | 16.382 | 26 | −46.56329 | −0.103 | 0.0045 |
| VASP | r2scan+rvv10 (spin) | 500 | O8 | 12.975 | 24 | −45.84319 |  | 0.6848 |
| VASP | r2scan+rvv10 (spin) | 500 | O8 | 12.975 | 24 | −46.15198 |  | 0.6853 |
| VASP | r2scan+rvv10 (spin) | 500 | O16 | 12.975 | 22 | −92.15458 |  | 0.7489 |
| VASP | r2scan+rvv10 (spin) | 500 | Ce1O2 | 13.376 | 10 | −53.44395 |  | 0.0000 |
| VASP | r2scan+rvv10 | 600 | Ce1O2 | 13.320 | 8 | −53.45050 | −0.013 | 0.0000 |
| VASP | r2scan+rvv10 | 600 | Ce1O2 | 13.320 | 29 | −53.45073 | −0.040 | 0.0000 |
| VASP | r2scan+rvv10 (spin) | 500 | Cr2O4 | 9.446 | 15 | −69.44684 |  | 0.5802 |
| VASP | r2scan+rvv10 (spin) | 600 | Cr2O4 | 9.347 | 24 | −69.55404 | 0.159 | 0.0104 |
| VASP | r2scan+rvv10 | 500 | Cr2O4 | 9.347 | 36 | −67.06453 |  | 0.4733 |
| VASP | r2scan+rvv10 (spin) | 500 | Cr2O4 | 9.347 | 36 | −69.50842 |  | 0.0402 |
| VASP | r2scan+rvv10 (spin) | 500 | Cr2O4 | 9.347 | 36 | −69.07031 |  | 0.0189 |
| VASP | r2scan+rvv10 (spin) | 500 | Cr4O8 | 9.347 | 27 | −138.33828 |  | 0.5509 |
| VASP | r2scan+rvv10 (spin) | 500 | Cr2O4 | 9.347 | 36 | −69.50250 |  | 0.0164 |
| VASP | r2scan+rvv10 (spin) | 500 | Cr4O8 | 9.347 | 28 | −138.38355 |  | 0.1858 |
| VASP | r2scan+rvv10 (spin) | 500 | Cr4O8 | 9.347 | 20 | −138.32255 |  | 0.5496 |
| VASP | r2scan+rvv10 (spin) | 500 | Cr2O4 | 10.667 | 33 | −68.79815 |  | 0.2760 |
| VASP | r2scan+rvv10 (spin) | 500 | Cr2O4 | 10.667 | 33 | −68.33418 |  | 0.6252 |
| VASP | r2scan+rvv10 (spin) | 500 | Cr4O8 | 10.667 | 18 | −136.88034 |  | 0.5671 |
| VASP | r2scan+rvv10 (spin) | 600 | Cr4O8 | 9.329 | 15 | −138.52762 | 0.012 | 0.0085 |
| VASP | r2scan+rvv10 (spin) | 600 | Cr2O4 | 9.347 | 90 | −69.55144 | 0.165 | 0.0389 |
| VASP | r2scan+rvv10 (spin) | 600 | Cr4O8 | 9.329 | 50 | −138.52613 | 0.019 | 0.0126 |
